# A search for the easiest sulfiding for S11: Lu3B8Sb5O24

Its self-consistent runs, the preliminary ones and those for corrections included. Energies and band edges depend on the cutoff and k-points, and different programs and functionals share no zero
| Program | Functional | Cutoff (eV) | Cell | Å³/atom | k-points | Energy (eV) | Pressure (GPa) | Largest force (eV/Å) |
| --- | --- | --- | --- | --- | --- | --- | --- | --- |
| VASP | r2scan+rvv10 (spin) | 500 | Sb8O12 | 16.799 | 8 | −300.57746 |  | 0.0768 |
| VASP | r2scan+rvv10 | 600 | Sb8O12 | 16.336 | 6 | −300.61835 | 0.066 | 0.0153 |
| VASP | r2scan+rvv10 | 600 | Sb8O12 | 16.336 | 18 | −300.62714 | 0.058 | 0.0168 |
| VASP | r2scan+rvv10 (spin) | 500 | Lu12B20O48 | 9.002 | 4 | −1126.08541 |  | 0.2871 |
| VASP | r2scan+rvv10 | 600 | Lu12B20O48 | 9.015 | 3 | −1126.11354 | 0.077 | 0.0192 |
| VASP | r2scan+rvv10 | 600 | Lu12B20O48 | 9.015 | 14 | −1126.11597 | 0.380 | 0.0177 |
| VASP | r2scan+rvv10 (spin) | 500 | B3Sb1O6 | 11.191 | 17 | −104.93920 |  | 0.0986 |
| VASP | r2scan+rvv10 | 600 | B3Sb1O6 | 10.706 | 12 | −104.98718 | −0.053 | 0.0099 |
| VASP | r2scan+rvv10 | 600 | B3Sb1O6 | 10.706 | 57 | −104.98760 | −0.067 | 0.0105 |
| VASP | r2scan+rvv10 (spin) | 500 | Sb8O12 | 18.829 | 3 | −300.31503 |  | 0.0117 |
| VASP | r2scan+rvv10 | 600 | Sb8O12 | 17.200 | 3 | −300.48100 | −0.006 | 0.0084 |
| VASP | r2scan+rvv10 | 600 | Sb8O12 | 17.200 | 8 | −300.53118 | −0.085 | 0.0261 |
| VASP | r2scan+rvv10 | 600 | S1H2 | 650.000 | 1 | −14.82476 | −0.001 | 0.0002 |
| VASP | r2scan+rvv10 | 600 | O1H2 | 650.000 | 1 | −15.06425 | −0.002 | 0.0013 |
| VASP | r2scan+rvv10 | 600 | O1H2 | 650.000 | 1 | −15.06426 | −0.002 | 0.0012 |
| VASP | r2scan+rvv10 (spin) | 500 | Sb8S8O4 | 23.854 | 7 | −302.11518 |  | 0.1085 |
| VASP | r2scan+rvv10 | 600 | Sb8S8O4 | 22.262 | 6 | −302.28359 | 0.013 | 0.0047 |
| VASP | r2scan+rvv10 | 600 | Sb8S8O4 | 22.262 | 31 | −302.27256 | 0.082 | 0.0237 |
